# More states and competing phases in DFT: Zn4Cu5Si2

DFT here is VASP in r²SCAN+rVV10.

Zn35Cu17, as DFT relaxed it:
P1; a 7.564, b 7.578, c 12.342, α 89.9, β 90.0, γ 70.4
Zn 0.000 0.807 0.002
Zn 0.501 0.290 0.498
Zn 0.711 0.500 0.498
Zn 0.227 0.000 0.004
Zn 0.887 0.115 0.115
Zn 0.392 0.608 0.611
Zn 0.389 0.613 0.384
Zn 0.884 0.114 0.886
Zn 0.747 0.655 0.001
Zn 0.232 0.155 0.500
Zn 0.130 0.522 0.133
Zn 0.638 0.015 0.632
Zn 0.648 0.011 0.368
Zn 0.129 0.527 0.872
Zn 0.847 0.768 0.503
Zn 0.347 0.281 0.004
Zn 0.987 0.357 0.364
Zn 0.498 0.839 0.864
Zn 0.497 0.838 0.138
Zn 0.983 0.358 0.633
Zn 0.970 0.032 0.313
Zn 0.456 0.525 0.812
Zn 0.542 0.155 0.180
Zn 0.049 0.661 0.679
Zn 0.826 0.459 0.177
Zn 0.334 0.950 0.676
Zn 0.461 0.520 0.185
Zn 0.963 0.027 0.685
Zn 0.336 0.962 0.321
Zn 0.823 0.463 0.823
Zn 0.042 0.667 0.324
Zn 0.545 0.159 0.822
Zn 0.176 0.186 0.821
Zn 0.642 0.364 0.999
Zn 0.141 0.860 0.499
Cu 0.318 0.326 0.322
Cu 0.822 0.825 0.822
Cu 0.821 0.827 0.178
Cu 0.320 0.322 0.676
Cu 0.354 0.646 0.000
Cu 0.856 0.146 0.499
Cu 0.172 0.186 0.178
Cu 0.677 0.682 0.676
Cu 0.677 0.682 0.323
Cu 0.998 0.336 0.999
Cu 0.496 0.842 0.499
Cu 0.650 0.006 0.000
Cu 0.158 0.504 0.500
Cu 0.675 0.325 0.325
Cu 0.174 0.832 0.827
Cu 0.177 0.826 0.176
Cu 0.674 0.325 0.674
Zn has 10 to 12 neighbours at 2.45–3.00 Å; Cu has 12 or 13 neighbours at 2.45–2.98 Å.

The relaxation of Zn35Cu17 on the coarser k-mesh, printed by the script:
step   energy/eV  volume/Å³  force/(eV/Å)  pressure/GPa  cycles
   1  -482.89575    676.733        0.0928        -1.929      13
   2  -482.99485    666.533        0.0316        -0.037      18
   3  -482.99898    665.781        0.0223         0.087      16
   4  -482.99963    666.259        0.0062        -0.152      18
   5  -483.00023    665.698        0.0078         0.112      16
   6  -483.00027    665.943        0.0027         0.158      15
   7  -482.98598    669.197        0.0338        -0.602      17
   8  -482.99942    666.455        0.0089         -0.04      15

VASP's OSZICAR for Zn35Cu17, on the final 5×5×3 k-mesh:
       N       E                     dE             d eps       ncg     rms          rms(c)
DAV:   1    -0.486300783350E+03   -0.48630E+03   -0.26418E+01 48735   0.323E+01    0.206E+01
DAV:   2    -0.485052257056E+03    0.12485E+01   -0.33941E+01 38295   0.512E+01    0.165E+01
DAV:   3    -0.482754120958E+03    0.22981E+01   -0.81702E+00 37800   0.340E+01    0.323E+00
DAV:   4    -0.482822511047E+03   -0.68390E-01   -0.14795E+00 43185   0.985E+00    0.173E+00
DAV:   5    -0.482822971466E+03   -0.46042E-03   -0.22317E-01 46245   0.283E+00    0.812E-01
DAV:   6    -0.482822717644E+03    0.25382E-03   -0.31856E-02 46095   0.222E+00    0.875E-01
DAV:   7    -0.482823488101E+03   -0.77046E-03   -0.20243E-02 38385   0.201E+00    0.462E-01
DAV:   8    -0.482822899352E+03    0.58875E-03   -0.70481E-03 42420   0.809E-01    0.253E-01
DAV:   9    -0.482822731712E+03    0.16764E-03   -0.88689E-04 40830   0.594E-01    0.226E-01
DAV:  10    -0.482822680978E+03    0.50734E-04   -0.43192E-04 47415   0.187E-01    0.175E-01
DAV:  11    -0.482822569011E+03    0.11197E-03   -0.14711E-04 29265   0.192E-01    0.107E-01
DAV:  12    -0.482822461397E+03    0.10761E-03   -0.12832E-04 31035   0.126E-01    0.578E-02
DAV:  13    -0.482822456662E+03    0.47351E-05   -0.37449E-05 22905   0.402E-02
   1 F= -.48282246E+03 E0= -.48281177E+03  d E =-.213691E-01

Zn3Cu4, as DFT relaxed it:
Immm; a 2.595, b 3.573, c 18.307, α 90.0, β 90.0, γ 90.0
Zn 4j 0.000 0.500 0.854
Zn 2d 0.000 0.500 0.000
Cu 4j 0.000 0.500 0.715
Cu 4j 0.500 0.000 0.928
Zn has 12 neighbours at 2.54–2.67 Å; Cu has 12 neighbours at 2.54–2.63 Å.

The relaxation of Zn3Cu4 on the coarser k-mesh, printed by the script:
step  energy/eV  volume/Å³  force/(eV/Å)  pressure/GPa  cycles
   1  -68.28413     86.219        0.0604        -2.106      18
   2  -68.31077     85.649        0.0278        -0.973      14
   3  -68.32966     85.169        0.0199        -0.465      12
   4  -68.32734     83.907        0.0213         1.988      14
   5  -68.33743      84.78        0.0088         0.304      14
   6  -68.33777     84.786        0.0087         0.237      13
   7  -68.33842     84.863        0.0044         0.109      15

VASP's OSZICAR for Zn3Cu4, on the final 13×10×4 k-mesh:
       N       E                     dE             d eps       ncg     rms          rms(c)
DAV:   1    -0.686804711992E+02   -0.68680E+02   -0.34780E+00 42596   0.341E+01    0.622E+00
DAV:   2    -0.684589250212E+02    0.22155E+00   -0.29182E+00 36164   0.350E+01    0.379E+00
DAV:   3    -0.683410340791E+02    0.11789E+00   -0.55944E-01 42269   0.187E+01    0.876E-01
DAV:   4    -0.683392629419E+02    0.17711E-02   -0.59320E-02 37520   0.667E+00    0.391E-01
DAV:   5    -0.683392008378E+02    0.62104E-04   -0.96065E-03 41821   0.202E+00    0.135E-01
DAV:   6    -0.683392922247E+02   -0.91387E-04   -0.11303E-03 41383   0.429E-01    0.110E-01
DAV:   7    -0.683392599843E+02    0.32240E-04   -0.10163E-04 42268   0.218E-01    0.626E-02
DAV:   8    -0.683392520163E+02    0.79680E-05   -0.16567E-05 33116   0.154E-01    0.294E-02
DAV:   9    -0.683392496535E+02    0.23628E-05   -0.17029E-05 34134   0.536E-02    0.917E-03
DAV:  10    -0.683392467556E+02    0.28979E-05   -0.71945E-07 17122   0.429E-02    0.438E-03
DAV:  11    -0.683392482413E+02   -0.14857E-05   -0.54910E-07 16932   0.295E-02
   1 F= -.68339248E+02 E0= -.68334670E+02  d E =-.915660E-02

Zn2Cu5Si, as DFT relaxed it:
I4/mmm; a 3.684, b 3.684, c 13.996, α 90.0, β 90.0, γ 90.0
Zn 4e 0.000 0.000 0.748
Cu 2b 0.500 0.500 0.000
Cu 8g 0.000 0.500 0.879
Si 2a 0.000 0.000 0.000
Zn has 12 neighbours at 2.56–2.61 Å; Cu has 12 neighbours at 2.50–2.61 Å; Si has 12 neighbours at 2.50–2.60 Å.

The relaxation of Zn2Cu5Si on the coarser k-mesh, printed by the script:
step  energy/eV  volume/Å³  force/(eV/Å)  pressure/GPa  cycles
   1  -79.08423     96.242        0.0707        -2.062      11
   2  -79.08548      94.92        0.0117         0.144      14
   3  -79.07061     93.382        0.0829         2.716      15
   4  -79.09132     95.065        0.0096        -0.203      14
   5  -79.09449     94.971        0.0014        -0.005      14

VASP's OSZICAR for Zn2Cu5Si, on the final 9×9×5 k-mesh:
       N       E                     dE             d eps       ncg     rms          rms(c)
DAV:   1    -0.797453517130E+02   -0.79745E+02   -0.41422E+00 18044   0.458E+01    0.981E+00
DAV:   2    -0.795426285734E+02    0.20272E+00   -0.57824E+00 16964   0.644E+01    0.796E+00
DAV:   3    -0.790666116824E+02    0.47602E+00   -0.11313E+00 16480   0.335E+01    0.118E+00
DAV:   4    -0.790889614605E+02   -0.22350E-01   -0.26343E-01 17396   0.686E+00    0.110E+00
DAV:   5    -0.790922721579E+02   -0.33107E-02   -0.38986E-02 17452   0.218E+00    0.696E-01
DAV:   6    -0.790927150296E+02   -0.44287E-03   -0.28897E-03 20556   0.485E-01    0.507E-01
DAV:   7    -0.790925154743E+02    0.19956E-03   -0.97496E-04 15900   0.729E-01    0.101E-01
DAV:   8    -0.790925334217E+02   -0.17947E-04   -0.20610E-04 19364   0.363E-01    0.105E-01
DAV:   9    -0.790925423998E+02   -0.89781E-05   -0.26091E-05 18396   0.814E-02    0.911E-02
DAV:  10    -0.790925336165E+02    0.87833E-05   -0.17089E-05 13777   0.710E-02    0.508E-02
DAV:  11    -0.790925316857E+02    0.19307E-05   -0.22265E-06  8731   0.310E-02
   1 F= -.79092532E+02 E0= -.79087983E+02  d E =-.909695E-02

Zn4Cu3, as DFT relaxed it:
P63/m; a 6.926, b 6.926, c 4.217, α 90.0, β 90.0, γ 120.0
Zn 6h 0.756 0.958 0.750
Zn 2d 0.333 0.667 0.750
Cu 6h 0.475 0.096 0.750
Zn has 12 neighbours at 2.56–2.71 Å; Cu has 12 neighbours at 2.56–2.66 Å.

The relaxation of Zn4Cu3 on the coarser k-mesh, printed by the script:
step   energy/eV  volume/Å³  force/(eV/Å)  pressure/GPa  cycles
   1  -132.65844    176.214         0.029         1.791      14
   2  -132.63215    178.707        0.0117        -2.576      16
   3  -132.65118    177.225         0.002        -1.347      17
   4  -132.65532    176.789        0.0016        -1.205      15
   5  -132.66238    174.844        0.0048         0.234      15
   6  -132.66288    175.161        0.0002         0.455      16
   7  -132.63178     178.73        0.0049        -2.549      14
   8  -132.66171    175.692        0.0008        -0.427      14
   9  -132.66251    175.434        0.0004        -0.223      15
  10   -132.6629    175.155             0        -0.033      15

VASP's OSZICAR for Zn4Cu3, on the final 8×6×6 k-mesh:
       N       E                     dE             d eps       ncg     rms          rms(c)
DAV:   1    -0.133171492704E+03   -0.13317E+03   -0.61605E+00 14360   0.388E+01    0.880E+00
DAV:   2    -0.132935451488E+03    0.23604E+00   -0.65467E+00 12584   0.532E+01    0.655E+00
DAV:   3    -0.132540681809E+03    0.39477E+00   -0.16687E+00 12136   0.264E+01    0.636E-01
DAV:   4    -0.132551276946E+03   -0.10595E-01   -0.12914E-01 11656   0.503E+00    0.157E-01
DAV:   5    -0.132551565888E+03   -0.28894E-03   -0.98863E-03 12952   0.231E+00    0.149E-01
DAV:   6    -0.132551702944E+03   -0.13706E-03   -0.18322E-03 11184   0.762E-01    0.575E-02
DAV:   7    -0.132551722337E+03   -0.19392E-04   -0.77323E-04 11528   0.454E-01    0.228E-02
DAV:   8    -0.132551707051E+03    0.15285E-04   -0.13697E-04 10416   0.488E-01    0.237E-02
DAV:   9    -0.132551710176E+03   -0.31245E-05   -0.12073E-05  7080   0.690E-02
   1 F= -.13255171E+03 E0= -.13254033E+03  d E =-.227653E-01

Zn2Cu, as DFT relaxed it:
Pnma; a 4.632, b 4.211, c 7.837, α 90.0, β 90.0, γ 90.0
Zn 4c 0.350 0.250 0.169
Zn 4c 0.668 0.750 0.493
Cu 4c 0.326 0.250 0.834
Zn has 12 neighbours at 2.57–2.77 Å; Cu has 12 neighbours at 2.57–2.66 Å.

The relaxation of Zn2Cu on the coarser k-mesh, printed by the script:
step   energy/eV  volume/Å³  force/(eV/Å)  pressure/GPa  cycles
   1  -111.32951    153.664        0.0484        -0.268      13
   2  -111.33599    153.121        0.0117        -0.082      15
   3  -111.33629    152.957        0.0034        -0.037      14
   4  -111.33654    152.871        0.0033         0.076      15

VASP's OSZICAR for Zn2Cu, on the final 8×7×4 k-mesh:
       N       E                     dE             d eps       ncg     rms          rms(c)
DAV:   1    -0.111528324533E+03   -0.11153E+03   -0.30714E+00 16832   0.413E+01    0.336E+00
DAV:   2    -0.111421884451E+03    0.10644E+00   -0.22631E+00 15296   0.471E+01    0.358E+00
DAV:   3    -0.111325463026E+03    0.96421E-01   -0.47522E-01 14784   0.187E+01    0.190E-01
DAV:   4    -0.111329929611E+03   -0.44666E-02   -0.46698E-02 17216   0.373E+00    0.258E-01
DAV:   5    -0.111330157103E+03   -0.22749E-03   -0.73947E-03 14664   0.229E+00    0.878E-02
DAV:   6    -0.111330220034E+03   -0.62931E-04   -0.14360E-03 14904   0.132E+00    0.675E-02
DAV:   7    -0.111330086975E+03    0.13306E-03   -0.62296E-04 16384   0.366E-01    0.416E-02
DAV:   8    -0.111330075865E+03    0.11110E-04   -0.16040E-04 14696   0.415E-01    0.146E-02
DAV:   9    -0.111330077407E+03   -0.15413E-05   -0.48849E-05 11736   0.241E-01    0.511E-03
DAV:  10    -0.111330079108E+03   -0.17012E-05   -0.78122E-06  7672   0.103E-01
   1 F= -.11133008E+03 E0= -.11132237E+03  d E =-.154110E-01

Zn3Cu5, as DFT relaxed it:
Cmmm; a 7.070, b 7.283, c 3.735, α 90.0, β 90.0, γ 90.0
Zn 2b 0.500 0.000 0.000
Zn 4j 0.500 0.741 0.500
Cu 2a 0.000 0.000 0.000
Cu 4e 0.250 0.750 0.000
Cu 4h 0.747 0.000 0.500
Zn has 12 neighbours at 2.51–2.66 Å; Cu has 12 neighbours at 2.51–2.61 Å.

The relaxation of Zn3Cu5 on the coarser k-mesh, printed by the script:
step  energy/eV  volume/Å³  force/(eV/Å)  pressure/GPa  cycles
   1  -78.93772      97.53        0.0821        -2.084      14
   2  -78.95086     96.069        0.0028         0.235      12
   3  -78.94868     96.081        0.0081             0      13
   4  -78.95077     96.158        0.0024        -0.067      14

VASP's OSZICAR for Zn3Cu5, on the final 9×7×7 k-mesh:
       N       E                     dE             d eps       ncg     rms          rms(c)
DAV:   1    -0.793830258485E+02   -0.79383E+02   -0.36760E+00 13632   0.396E+01    0.813E+00
DAV:   2    -0.792212286587E+02    0.16180E+00   -0.47943E+00 13588   0.523E+01    0.644E+00
DAV:   3    -0.788961090909E+02    0.32512E+00   -0.91311E-01 13380   0.278E+01    0.875E-01
DAV:   4    -0.789093434498E+02   -0.13234E-01   -0.19310E-01 13400   0.609E+00    0.774E-01
DAV:   5    -0.789120536011E+02   -0.27102E-02   -0.32895E-02 12884   0.189E+00    0.329E-01
DAV:   6    -0.789123986252E+02   -0.34502E-03   -0.29320E-03 17160   0.829E-01    0.374E-01
DAV:   7    -0.789123704440E+02    0.28181E-04   -0.33355E-04 13948   0.516E-01    0.301E-01
DAV:   8    -0.789122810177E+02    0.89426E-04   -0.35120E-04 14312   0.351E-01    0.202E-01
DAV:   9    -0.789122827802E+02   -0.17625E-05   -0.68279E-05 13616   0.148E-01    0.157E-01
DAV:  10    -0.789122531000E+02    0.29680E-04   -0.33786E-05 12704   0.131E-01    0.107E-01
DAV:  11    -0.789122456774E+02    0.74225E-05   -0.11982E-05  9656   0.513E-02    0.757E-02
DAV:  12    -0.789122426203E+02    0.30571E-05   -0.31476E-06  5896   0.359E-02    0.495E-02
DAV:  13    -0.789122415827E+02    0.10376E-05   -0.18251E-06  5768   0.463E-02
   1 F= -.78912242E+02 E0= -.78905068E+02  d E =-.143463E-01
